# Phonons of CaO in DFT: Ca2Sn5I2O6

Calculated with VASP (r²SCAN+rVV10) and phonopy.

## The displacements

| Run | Atom | Displacement (Å) | Energy above the undisplaced cell (meV) | Restoring force over displacement (eV/Å²) | Electronic steps |
| --- | --- | --- | --- | --- | --- |
| 1 | Ca 1 | 0.0000 0.0141 0.0141 | 1.78 | 9.299 | 11 |
| 2 | O 28 | 0.0000 0.0141 0.0141 | 1.41 | 7.444 | 13 |
| 3 | Ca 1 | 0.0000 −0.0141 −0.0141 | 1.78 | 9.286 | 12 |
| 4 | O 28 | 0.0000 −0.0141 −0.0141 | 1.41 | 7.441 | 13 |

## The run that the report quotes

```
DAV:   5    -0.648114459658E+03    0.24444E-01   -0.57119E-02   856   0.754E-01    0.964E-01
DAV:   6    -0.648110999918E+03    0.34597E-02   -0.28561E-02   912   0.497E-01    0.338E-01
DAV:   7    -0.648111026147E+03   -0.26230E-04   -0.89902E-04   832   0.129E-01    0.356E-01
DAV:   8    -0.648111032764E+03   -0.66168E-05   -0.47635E-05   760   0.254E-02    0.319E-01
DAV:   9    -0.648111017144E+03    0.15620E-04   -0.29399E-05   816   0.206E-02    0.161E-01
DAV:  10    -0.648111037311E+03   -0.20167E-04   -0.16087E-04   848   0.428E-02    0.285E-01
DAV:  11    -0.648111036653E+03    0.65826E-06   -0.12552E-05   680   0.200E-02
   1 F= -.64811104E+03 E0= -.64811104E+03  d E =-.155854E-41
```

```
  FREE ENERGIE OF THE ION-ELECTRON SYSTEM (eV)
  ---------------------------------------------------
  free  energy   TOTEN  =      -648.11103665 eV

  energy  without entropy=     -648.11103665  energy(sigma->0) =     -648.11103665
 POSITION                                       TOTAL-FORCE (eV/Angst)
 -----------------------------------------------------------------------------------
      2.38844      2.38844      2.38844        -0.007709     -0.004725     -0.004725
      2.38844      4.77688      4.77688         0.007683     -0.004737     -0.004737
      2.38844      7.16532      7.16532        -0.000026      0.014422      0.014422
      4.77688      2.38844      4.77688         0.000084      0.002848      0.002896
      4.77688      4.77688      7.16532         0.004602     -0.003475     -0.000046
      4.77688      7.16532      9.55376        -0.004690      0.000054     -0.003123
      7.16532      2.38844      7.16532         0.000000      0.013546      0.014340
      7.16532      4.77688      9.55376         0.000000     -0.008033     -0.007948
      7.16532      7.16532     11.94220         0.000000      0.014685      0.010096
      4.77688      4.77688      2.38844         0.000084      0.002896      0.002848
      4.77688      7.16532      4.77688         0.004602     -0.000046     -0.003475
      4.77688      9.55376      7.16532        -0.004690     -0.003123      0.000054
      7.16532      4.77688      4.77688         0.000000      0.001310      0.001310
      7.16532      7.16532      7.16532         0.000000     -0.004056     -0.004056
      7.16532      9.55376      9.55376         0.000000      0.001534      0.001534
      9.55376      4.77688      7.16532        -0.004602     -0.003475     -0.000046
      9.55376      7.16532      9.55376         0.004690      0.000054     -0.003123
      9.55376      9.55376     11.94220        -0.000084      0.002848      0.002896
      7.16532      7.16532      2.38844         0.000000      0.014340      0.013546
      7.16532      9.55376      4.77688         0.000000     -0.007948     -0.008033
      7.16532     11.94220      7.16532         0.000000      0.010096      0.014685
      9.55376      7.16532      4.77688        -0.004602     -0.000046     -0.003475
      9.55376      9.55376      7.16532         0.004690     -0.003123      0.000054
      9.55376     11.94220      9.55376        -0.000084      0.002896      0.002848
     11.94220      7.16532      7.16532         0.000026      0.014422      0.014422
     11.94220      9.55376      9.55376         0.007709     -0.004725     -0.004725
     11.94220     11.94220     11.94220        -0.007683     -0.004737     -0.004737
      0.00000      0.01414      0.01414         0.000000     -0.131514     -0.131514
      0.00000      2.38844      2.38844         0.000000      0.031394      0.031394
      0.00000      4.77688      4.77688         0.000000      0.030384      0.030384
      2.38844      0.00000      2.38844         0.021667     -0.006172      0.009535
      2.38844      2.38844      4.77688         0.000009      0.003101      0.003294
      2.38844      4.77688      7.16532        -0.021134      0.009467     -0.006019
      4.77688      0.00000      4.77688         0.021134     -0.006019      0.009467
      4.77688      2.38844      7.16532        -0.021667      0.009535     -0.006172
      4.77688      4.77688      9.55376        -0.000009      0.003294      0.003101
      2.38844      2.38844      0.00000         0.021667      0.009535     -0.006172
      2.38844      4.77688      2.38844         0.000009      0.003294      0.003101
      2.38844      7.16532      4.77688        -0.021134     -0.006019      0.009467
      4.77688      2.38844      2.38844         0.003846     -0.000516     -0.000516
      4.77688      4.77688      4.77688        -0.003779     -0.000336     -0.000336
      4.77688      7.16532      7.16532         0.000115      0.000932      0.000932
      7.16532      2.38844      4.77688         0.000000     -0.012130     -0.012142
      7.16532      4.77688      7.16532         0.000000      0.011012      0.001188
      7.16532      7.16532      9.55376         0.000000      0.001192      0.010339
      4.77688      4.77688      0.00000         0.021134      0.009467     -0.006019
      4.77688      7.16532      2.38844        -0.021667     -0.006172      0.009535
      4.77688      9.55376      4.77688        -0.000009      0.003101      0.003294
      7.16532      4.77688      2.38844         0.000000     -0.012142     -0.012130
      7.16532      7.16532      4.77688         0.000000      0.001188      0.011012
      7.16532      9.55376      7.16532         0.000000      0.010339      0.001192
      9.55376      4.77688      4.77688         0.003779     -0.000336     -0.000336
      9.55376      7.16532      7.16532        -0.000115      0.000932      0.000932
      9.55376      9.55376      9.55376        -0.003846     -0.000516     -0.000516
 -----------------------------------------------------------------------------------
    total drift:                                0.000001      0.004140      0.004140
```

## Frequencies at the wave vectors that the supercell holds, in THz

(0.000, 0.000, 0.333): 4.89 4.89 9.13 9.40 9.40 15.87

(0.333, 0.333, 0.000): 5.28 5.28 8.53 9.15 9.15 13.64

(0.000, 0.333, −0.333): 6.05 8.23 9.09 9.55 10.86 12.49

Further known sources of error: the mesh of k-points or wave vectors.
